# More states and competing phases in DFT: Ho2Re3H18

DFT here is VASP in r²SCAN+rVV10.

H, as DFT relaxed it:
I4/mmm; a 3.259, b 3.259, c 4.377, α 90.0, β 90.0, γ 90.0
H 4e 0.000 0.000 0.915
H–H contacts of 0.74 Å.

The relaxation of H on the coarser k-mesh, printed by the script:
step  energy/eV  volume/Å³  force/(eV/Å)  pressure/GPa  cycles
   1   -6.82099     34.557         0.032         -0.14       6
   2   -6.82119      33.87        0.0397        -0.134       6
   3   -6.82227     30.466        0.0217        -0.165       7
   4   -6.82317     26.447        0.0474        -0.107       7
   5   -6.82291     23.083        0.0153        -0.062       7
   6   -6.82331     23.448         0.062         -0.21       7
   7    -6.8239     23.704        0.0618        -0.221       7
   8   -6.82457     23.998        0.0832        -0.002       7
   9   -6.82453     23.014        0.0887         0.046       7
  10   -6.82455     22.412        0.0557         0.019       7
  11   -6.82479      22.33        0.0731          0.05       7
  12    -6.8253       22.6         0.022        -0.061       7
  13   -6.82558     22.986        0.0354        -0.061       7
  14   -6.82573     23.313        0.0419        -0.207       7
  15   -6.82569     23.245        0.0016        -0.133       7

VASP's OSZICAR for H, on the final 13×13×14 k-mesh:
       N       E                     dE             d eps       ncg     rms          rms(c)
DAV:   1    -0.682544131558E+01   -0.68254E+01   -0.38295E-02 18092   0.843E-01    0.783E-02
DAV:   2    -0.682555850059E+01   -0.11719E-03   -0.34585E-04 23426   0.702E-02    0.542E-02
DAV:   3    -0.682563511415E+01   -0.76614E-04   -0.16142E-04 18746   0.566E-02    0.111E-02
DAV:   4    -0.682563195638E+01    0.31578E-05   -0.13531E-05 18740   0.160E-02    0.620E-03
DAV:   5    -0.682563390559E+01   -0.19492E-05   -0.34275E-06 20336   0.896E-03    0.999E-04
DAV:   6    -0.682563388909E+01    0.16495E-07   -0.69452E-08 20978   0.119E-03
   1 F= -.68256339E+01 E0= -.68256339E+01  d E =-.285299E-10

Re8H, as DFT relaxed it:
P-3m1; a 5.546, b 5.546, c 4.464, α 90.0, β 90.0, γ 120.0
Re 6i 0.662 0.831 0.738
Re 2d 0.667 0.333 0.742
H 1a 0.000 0.000 0.000
Re has 1 or 3 H at 2.00–3.40 Å; Re–Re contacts of 2.66–2.85 Å.

The relaxation of Re8H on the coarser k-mesh, printed by the script:
step   energy/eV  volume/Å³  force/(eV/Å)  pressure/GPa  cycles
   1  -434.34551    120.152        0.3138        -4.944      12
   2   -434.3794    118.553        0.0666         0.409      11
   3  -434.38059    118.666        0.0173         0.161      13
   4   -434.3806    118.734        0.0046         -0.01      13
   5  -434.35753    118.734        0.1459         0.078      11
   6  -434.36383    118.856        0.0642        -0.017      13
   7  -434.36589    118.934        0.0242         0.053      12
   8  -434.36579    118.924        0.0021        -0.003      13

VASP's OSZICAR for Re8H, on the final 8×7×7 k-mesh:
       N       E                     dE             d eps       ncg     rms          rms(c)
DAV:   1    -0.434475174547E+03   -0.43448E+03   -0.45042E+00  8024   0.153E+01    0.567E+01
DAV:   2    -0.434415262265E+03    0.59912E-01   -0.34120E-01  9876   0.374E+00    0.559E+01
DAV:   3    -0.434421886222E+03   -0.66240E-02   -0.38055E-01  9552   0.341E+00    0.433E+01
DAV:   4    -0.435255935509E+03   -0.83405E+00   -0.34492E+00  9036   0.104E+01    0.198E+01
DAV:   5    -0.434292523972E+03    0.96341E+00   -0.19886E+00  9304   0.620E+00    0.393E+00
DAV:   6    -0.434374374256E+03   -0.81850E-01   -0.10610E-01  9192   0.135E+00    0.562E+00
DAV:   7    -0.434374866226E+03   -0.49197E-03   -0.51964E-03  9992   0.253E-01    0.194E+00
DAV:   8    -0.434374939535E+03   -0.73309E-04   -0.12976E-04  9528   0.556E-02    0.149E+00
DAV:   9    -0.434375001807E+03   -0.62272E-04   -0.41834E-05  8908   0.369E-02    0.550E-01
DAV:  10    -0.434375004984E+03   -0.31764E-05   -0.25986E-06  5488   0.965E-03    0.494E-01
DAV:  11    -0.434375005339E+03   -0.35513E-06   -0.58713E-07  5008   0.493E-03
   1 F= -.43437501E+03 E0= -.43436579E+03  d E =-.184270E-01
